# A shear to the peak of the stress for S1: Sc3Si2As3F32

Its self-consistent runs, the preliminary ones and those for corrections included. Energies and band edges depend on the cutoff and k-points, and different programs and functionals share no zero. A gap that is reported also takes in k-points off these meshes
| Program | Functional | Cutoff (eV) | Cell | Å³/atom | k-points | Energy (eV) | Band edges on its mesh (eV) | Pressure (GPa) | Largest force (eV/Å) |
| --- | --- | --- | --- | --- | --- | --- | --- | --- | --- |
| Our DFT code | r2scan+rvv10 | 500 | Sc3Si2As3F32 | 14.097 | 10 | −48219.20744 | −0.9335 5.3433 | −0.001 | 0.0031 |
| Our DFT code | r2scan+rvv10 | 500 | Sc3Si2As3F32 | 14.097 | 38 | −48219.20746 | −0.9335 5.3433 | −0.001 | 0.0032 |
| Our DFT code | r2scan+rvv10 | 500 | Sc3Si2As3F32 | 14.097 | 18 | −48219.20514 | −0.9351 5.3435 | 0.018 | 0.0007 |
| Our DFT code | r2scan+rvv10 | 500 | Sc3Si2As3F32 | 14.238 | 18 | −48219.19439 | −1.0485 5.2393 | −0.289 | 0.0019 |
| Our DFT code | r2scan+rvv10 | 500 | Sc3Si2As3F32 | 14.238 | 18 | −48219.19468 | −1.0418 5.2462 | −0.277 | 0.0012 |
| Our DFT code | r2scan+rvv10 | 500 | Sc3Si2As3F32 | 14.238 | 18 | −48219.20243 | −1.0335 5.2376 | −0.119 | 0.0020 |
| Our DFT code | r2scan+rvv10 | 500 | Sc3Si2As3F32 | 14.097 | 18 | −48219.20464 | −0.9319 5.3517 | 0.038 | 0.0017 |
| Our DFT code | r2scan+rvv10 | 500 | Sc3Si2As3F32 | 14.097 | 18 | −48219.20346 | −0.9347 5.3430 | 0.031 | 0.0015 |
| Our DFT code | r2scan+rvv10 | 500 | Sc3Si2As3F32 | 14.122 | 18 | −48219.20531 | −0.9523 5.3267 | −0.001 | 0.0017 |
| Our DFT code | r2scan+rvv10 | 500 | Sc3Si2As3F32 | 14.200 | 18 | −48219.17571 | −0.9966 5.2780 | 0.037 | 0.0004 |
| Our DFT code | r2scan+rvv10 | 500 | Sc3Si2As3F32 | 14.227 | 18 | −48219.17583 | −1.0160 5.2582 | 0.001 | 0.0010 |
| Our DFT code | r2scan+rvv10 | 500 | Sc3Si2As3F32 | 14.365 | 18 | −48219.09215 | −1.0881 5.1667 | 0.101 | 0.0002 |
| Our DFT code | r2scan+rvv10 | 500 | Sc3Si2As3F32 | 14.452 | 18 | −48219.09376 | −1.1514 5.1050 | 0.006 | 0.0008 |
| Our DFT code | r2scan+rvv10 | 500 | Sc3Si2As3F32 | 14.467 | 18 | −48219.09377 | −1.1633 5.0938 | −0.001 | 0.0006 |
| Our DFT code | r2scan+rvv10 | 500 | Sc3Si2As3F32 | 14.709 | 18 | −48218.98497 | −1.3155 4.9397 | 0.064 | 0.0012 |
| Our DFT code | r2scan+rvv10 | 500 | Sc3Si2As3F32 | 14.788 | 18 | −48218.98724 | −1.3779 4.8837 | 0.014 | 0.0006 |
| Our DFT code | r2scan+rvv10 | 500 | Sc3Si2As3F32 | 14.839 | 18 | −48219.00617 | −1.4317 4.8650 | −0.125 | 0.0019 |
| Our DFT code | r2scan+rvv10 | 500 | Sc3Si2As3F32 | 15.083 | 18 | −48219.00499 | −1.6120 4.7001 | −0.129 | 0.0017 |
| Our DFT code | r2scan+rvv10 | 500 | Sc3Si2As3F32 | 14.894 | 18 | −48219.01739 | −1.4776 4.8298 | −0.030 | 0.0017 |
| Our DFT code | r2scan+rvv10 | 500 | Sc3Si2As3F32 | 14.826 | 18 | −48219.01929 | −1.4261 4.8761 | 0.037 | 0.0017 |
| Our DFT code | r2scan+rvv10 | 500 | Sc3Si2As3F32 | 14.862 | 18 | −48219.02003 | −1.4506 4.8551 | 0.021 | 0.0008 |
| Our DFT code | r2scan+rvv10 | 500 | Sc3Si2As3F32 | 14.893 | 18 | −48219.02028 | −1.4723 4.8323 | 0.002 | 0.0009 |
| Our DFT code | r2scan+rvv10 | 500 | Sc3Si2As3F32 | 14.898 | 18 | −48219.02019 | −1.4760 4.8281 | −0.002 | 0.0008 |
| Our DFT code | r2scan+rvv10 | 500 | Sc3Si2As3F32 | 14.347 | 18 | −48219.13946 | −1.0880 5.1759 | −0.014 | 0.0011 |
| Our DFT code | r2scan+rvv10 | 500 | Sc3Si2As3F32 | 14.335 | 18 | −48219.13952 | −1.0791 5.1844 | −0.001 | 0.0011 |
| Our DFT code | r2scan+rvv10 | 500 | Sc3Si2As3F32 | 14.588 | 18 | −48219.04182 | −1.2410 5.0157 | 0.026 | 0.0011 |
| Our DFT code | r2scan+rvv10 | 500 | Sc3Si2As3F32 | 14.620 | 18 | −48219.04213 | −1.2650 4.9928 | 0.006 | 0.0005 |
| Our DFT code | r2scan+rvv10 | 500 | Sc3Si2As3F32 | 14.630 | 18 | −48219.04222 | −1.2728 4.9858 | −0.000 | 0.0013 |
| Our DFT code | r2scan+rvv10 | 500 | Sc3Si2As3F32 | 14.548 | 18 | −48219.06852 | −1.2182 5.0394 | −0.002 | 0.0012 |
| Our DFT code | r2scan+rvv10 | 500 | Sc3Si2As3F32 | 14.711 | 18 | −48219.01495 | −1.3270 4.9340 | 0.006 | 0.0013 |
| Our DFT code | r2scan+rvv10 | 500 | Sc3Si2As3F32 | 14.725 | 18 | −48219.01511 | −1.3398 4.9230 | −0.003 | 0.0006 |
| Our DFT code | r2scan+rvv10 | 500 | Sc3Si2As3F32 | 14.726 | 18 | −48219.01519 | −1.3437 4.9205 | −0.004 | 0.0007 |
| Our DFT code | r2scan+rvv10 | 500 | Sc3Si2As3F32 | 14.722 | 18 | −48219.01526 | −1.3437 4.9224 | −0.002 | 0.0017 |
| Our DFT code | r2scan+rvv10 | 500 | Sc3Si2As3F32 | 14.717 | 18 | −48219.02408 | −1.3533 4.9476 | −0.063 | 0.0008 |
| Our DFT code | r2scan+rvv10 | 500 | Sc3Si2As3F32 | 14.707 | 18 | −48219.02022 | −1.3467 4.9403 | 0.004 | 0.0008 |
| Our DFT code | r2scan+rvv10 | 500 | Sc3Si2As3F32 | 14.780 | 18 | −48219.03288 | −1.4043 4.9038 | 0.005 | 0.0007 |
| Our DFT code | r2scan+rvv10 | 500 | Sc3Si2As3F32 | 14.824 | 18 | −48219.03862 | −1.4286 4.8800 | 0.002 | 0.0005 |
| Our DFT code | r2scan+rvv10 | 500 | Sc3Si2As3F32 | 14.821 | 18 | −48219.03880 | −1.4265 4.8837 | −0.000 | 0.0007 |
| Our DFT code | r2scan+rvv10 | 500 | Sc3Si2As3F32 | 14.824 | 18 | −48219.03879 | −1.4295 4.8791 | 0.000 | 0.0013 |
| Our DFT code | r2scan+rvv10 | 500 | Sc3Si2As3F32 | 14.827 | 18 | −48219.03866 | −1.4323 4.8751 | 0.000 | 0.0017 |
